# A comparison of methods: Na9CaCu9Hg6Pd2Br36 (part 2 of 2)

The nominal charges in Na9CaCu9Hg6Pd2Br36 are Na +1, Ca +2, Cu +1, Hg +2, Pd +2 and Br -1.

VASP's OUTCAR for polymorph S174, relaxed in r2SCAN+D3(BJ)
  FREE ENERGIE OF THE ION-ELECTRON SYSTEM (eV)
  ---------------------------------------------------
  free  energy   TOTEN  =     -1022.23704163 eV
  energy  without entropy=    -1022.23704163  energy(sigma->0) =    -1022.23704163
 Edisp (eV)   -7.87224
  in kB      -1.76879    -1.90403    -1.88955    -0.03939     0.02157    -0.01899
  external pressure =       -1.85 kB  Pullay stress =        0.00 kB
 VOLUME and BASIS-vectors are now :
 -----------------------------------------------------------------------------
  energy-cutoff  :      600.00
  volume of cell :     1712.91
      direct lattice vectors                 reciprocal lattice vectors
    11.994197784  0.006142667 -0.004550516     0.083372686  0.030883691  0.039157991
    -4.248188933 11.469025399 -0.000585123    -0.000029357  0.087182549  0.040306474
    -3.715431707 -5.758119903 12.452056516     0.000030467  0.000015383  0.080324224
  length of vectors
    11.994200220 12.230521377 14.213166046     0.097150169  0.096048996  0.080324231

VASP's OUTCAR for polymorph S174, relaxed in r2SCAN+D4
  FREE ENERGIE OF THE ION-ELECTRON SYSTEM (eV)
  ---------------------------------------------------
  free  energy   TOTEN  =     -1019.81442275 eV
  energy  without entropy=    -1019.81442275  energy(sigma->0) =    -1019.81442275
  Edisp (eV):   -5.37204
  in kB      -1.51618    -1.61193    -1.65165    -0.01981    -0.03319     0.01261
  external pressure =       -1.59 kB  Pullay stress =        0.00 kB
 VOLUME and BASIS-vectors are now :
 -----------------------------------------------------------------------------
  energy-cutoff  :      600.00
  volume of cell :     1734.51
      direct lattice vectors                 reciprocal lattice vectors
    12.042687178 -0.005881919 -0.005471731     0.083070720  0.030822835  0.039000137
    -4.276872418 11.524361490  0.001778863     0.000060622  0.086789007  0.040127779
    -3.725617147 -5.777804003 12.501956104     0.000036349  0.000001141  0.079998842
  length of vectors
    12.042689858 12.292377662 14.267520761     0.096808070  0.095616808  0.079998851

VASP's OUTCAR for polymorph S439, relaxed in r2SCAN+D3(BJ)
  FREE ENERGIE OF THE ION-ELECTRON SYSTEM (eV)
  ---------------------------------------------------
  free  energy   TOTEN  =     -1022.10014657 eV
  energy  without entropy=    -1022.10014657  energy(sigma->0) =    -1022.10014657
 Edisp (eV)   -7.87068
  in kB      -1.21608    -1.25221    -1.22583    -0.04369     0.03547    -0.01746
  external pressure =       -1.23 kB  Pullay stress =        0.00 kB
 VOLUME and BASIS-vectors are now :
 -----------------------------------------------------------------------------
  energy-cutoff  :      600.00
  volume of cell :     1713.70
      direct lattice vectors                 reciprocal lattice vectors
    12.022211728 -0.004858548 -0.002135209     0.083198900  0.031246110  0.038865132
    -4.313137094 11.482190991  0.001915751     0.000042246  0.087100642  0.039671775
    -3.676887684 -5.653493339 12.416339744     0.000014301 -0.000008066  0.080539596
  length of vectors
    12.022212900 12.265556050 14.129649061     0.096999355  0.095709840  0.080539597

VASP's OUTCAR for polymorph S439, relaxed in r2SCAN+D4
  FREE ENERGIE OF THE ION-ELECTRON SYSTEM (eV)
  ---------------------------------------------------
  free  energy   TOTEN  =     -1019.68635216 eV
  energy  without entropy=    -1019.68635216  energy(sigma->0) =    -1019.68635216
  Edisp (eV):   -5.37023
  in kB      -1.65415    -1.67820    -1.67176    -0.02852     0.00305     0.01056
  external pressure =       -1.67 kB  Pullay stress =        0.00 kB
 VOLUME and BASIS-vectors are now :
 -----------------------------------------------------------------------------
  energy-cutoff  :      600.00
  volume of cell :     1741.58
      direct lattice vectors                 reciprocal lattice vectors
    12.069393090  0.002419044 -0.004387574     0.082862007  0.031126501  0.038616322
    -4.337607352 11.540691796  0.005217878    -0.000003100  0.086631014  0.039235411
    -3.699316978 -5.662317027 12.501991959     0.000029082 -0.000025233  0.079984430
  length of vectors
    12.069394130 12.328926632 14.214309099     0.096572209  0.095101788  0.079984440

VASP's OUTCAR for polymorph S439, relaxed in r2SCAN+rVV10
  FREE ENERGIE OF THE ION-ELECTRON SYSTEM (eV)
  ---------------------------------------------------
  free  energy   TOTEN  =      -995.96790816 eV
  energy  without entropy=     -995.96790816  energy(sigma->0) =     -995.96790816
  in kB      -1.57411    -1.58121    -1.55744    -0.04861    -0.02394    -0.00502
  external pressure =       -1.57 kB  Pullay stress =        0.00 kB
 VOLUME and BASIS-vectors are now :
 -----------------------------------------------------------------------------
  energy-cutoff  :      600.00
  volume of cell :     1711.73
      direct lattice vectors                 reciprocal lattice vectors
    12.023916212  0.003332447 -0.006398884     0.083179565  0.031275269  0.038810962
    -4.312291368 11.462830571  0.004931983    -0.000003048  0.087220261  0.039695005
    -3.669312004 -5.652008602 12.418652882     0.000042861 -0.000018524  0.080528265
  length of vectors
    12.023918377 12.247137048 14.129118558     0.096970476  0.095828323  0.080528279

VASP's OUTCAR for polymorph S894, relaxed in r2SCAN+D3(BJ)
  FREE ENERGIE OF THE ION-ELECTRON SYSTEM (eV)
  ---------------------------------------------------
  free  energy   TOTEN  =     -1021.71733893 eV
  energy  without entropy=    -1021.71733893  energy(sigma->0) =    -1021.71733893
 Edisp (eV)   -7.86124
  in kB      -1.97273    -1.91135    -1.96526    -0.02064     0.00373    -0.00240
  external pressure =       -1.95 kB  Pullay stress =        0.00 kB
 VOLUME and BASIS-vectors are now :
 -----------------------------------------------------------------------------
  energy-cutoff  :      600.00
  volume of cell :     1711.00
      direct lattice vectors                 reciprocal lattice vectors
    10.532422336 -0.034194973 -0.025198459     0.094766632 -0.040972443 -0.018919925
     4.490636308 10.379604027  0.015050129     0.000258945  0.096263235 -0.022398151
     4.686417731  3.623372493 15.626784800     0.000152563 -0.000158780  0.063983753
  length of vectors
    10.532507989 11.309386398 16.711904217     0.104963895  0.098834987  0.063984132

VASP's OUTCAR for polymorph S894, relaxed in r2SCAN+D4
  FREE ENERGIE OF THE ION-ELECTRON SYSTEM (eV)
  ---------------------------------------------------
  free  energy   TOTEN  =     -1019.35864520 eV
  energy  without entropy=    -1019.35864520  energy(sigma->0) =    -1019.35864520
  Edisp (eV):   -5.39220
  in kB      -1.96358    -1.85621    -1.87565    -0.02728    -0.01709     0.02529
  external pressure =       -1.90 kB  Pullay stress =        0.00 kB
 VOLUME and BASIS-vectors are now :
 -----------------------------------------------------------------------------
  energy-cutoff  :      600.00
  volume of cell :     1741.93
      direct lattice vectors                 reciprocal lattice vectors
    10.606619128 -0.033044739 -0.049058949     0.094068107 -0.040732263 -0.018537554
     4.523642363 10.436466097  0.023173859     0.000194618  0.095783346 -0.022440271
     4.685142904  3.670773592 15.708847463     0.000293489 -0.000268508  0.063633605
  length of vectors
    10.606784058 11.374695682 16.798602067     0.104170854  0.098377096  0.063634848

VASP's OUTCAR for HgBr2, relaxed in r2SCAN+D3(BJ)
  FREE ENERGIE OF THE ION-ELECTRON SYSTEM (eV)
  ---------------------------------------------------
  free  energy   TOTEN  =      -155.72865468 eV
  energy  without entropy=     -155.72865468  energy(sigma->0) =     -155.72865468
 Edisp (eV)   -0.72391
  in kB      -0.34236    -0.60009    -0.48363     0.00000     0.00000     0.00000
  external pressure =       -0.48 kB  Pullay stress =        0.00 kB
 VOLUME and BASIS-vectors are now :
 -----------------------------------------------------------------------------
  energy-cutoff  :      600.00
  volume of cell :      194.07
      direct lattice vectors                 reciprocal lattice vectors
     2.254608166 -3.434248494  0.000000000     0.221768025 -0.145592260  0.000000000
     2.254608166  3.434248494  0.000000000     0.221768025  0.145592260 -0.000000000
     0.000000000  0.000000000 12.532187108    -0.000000000  0.000000000  0.079794532
  length of vectors
     4.108201638  4.108201638 12.532187108     0.265288830  0.265288830  0.079794532

VASP's OUTCAR for HgBr2, relaxed in r2SCAN+D4
  FREE ENERGIE OF THE ION-ELECTRON SYSTEM (eV)
  ---------------------------------------------------
  free  energy   TOTEN  =      -155.58616079 eV
  energy  without entropy=     -155.58616079  energy(sigma->0) =     -155.58616079
  Edisp (eV):   -0.57050
  in kB      -0.60318    -0.58729    -0.55300     0.00000     0.00000     0.00000
  external pressure =       -0.58 kB  Pullay stress =        0.00 kB
 VOLUME and BASIS-vectors are now :
 -----------------------------------------------------------------------------
  energy-cutoff  :      600.00
  volume of cell :      197.43
      direct lattice vectors                 reciprocal lattice vectors
     2.281135820 -3.434548697  0.000000000     0.219189053 -0.145579534  0.000000000
     2.281135820  3.434548697  0.000000000     0.219189053  0.145579534 -0.000000000
     0.000000000  0.000000000 12.599785570    -0.000000000  0.000000000  0.079366430
  length of vectors
     4.123069897  4.123069897 12.599785570     0.263129705  0.263129705  0.079366430

VASP's OUTCAR for NaBr, relaxed in r2SCAN+D3(BJ)
  FREE ENERGIE OF THE ION-ELECTRON SYSTEM (eV)
  ---------------------------------------------------
  free  energy   TOTEN  =       -20.67510151 eV
  energy  without entropy=      -20.67510151  energy(sigma->0) =      -20.67510151
 Edisp (eV)   -0.22947
  in kB      -0.06332    -0.06332    -0.06332    -0.00000     0.00000     0.00000
  external pressure =       -0.06 kB  Pullay stress =        0.00 kB
 VOLUME and BASIS-vectors are now :
 -----------------------------------------------------------------------------
  energy-cutoff  :      600.00
  volume of cell :       50.58
      direct lattice vectors                 reciprocal lattice vectors
    -0.000000000  2.935353401  2.935353401    -0.170337241  0.170337241  0.170337241
     2.935353401  0.000000000  2.935353401     0.170337241 -0.170337241  0.170337241
     2.935353401  2.935353401  0.000000000     0.170337241  0.170337241 -0.170337241
  length of vectors
     4.151216590  4.151216590  4.151216590     0.295032756  0.295032756  0.295032756

VASP's OUTCAR for NaBr, relaxed in r2SCAN+D4
  FREE ENERGIE OF THE ION-ELECTRON SYSTEM (eV)
  ---------------------------------------------------
  free  energy   TOTEN  =       -20.54300702 eV
  energy  without entropy=      -20.54300702  energy(sigma->0) =      -20.54300702
  Edisp (eV):   -0.09439
  in kB      -0.11135    -0.11135    -0.11135    -0.00000     0.00000    -0.00000
  external pressure =       -0.11 kB  Pullay stress =        0.00 kB
 VOLUME and BASIS-vectors are now :
 -----------------------------------------------------------------------------
  energy-cutoff  :      600.00
  volume of cell :       51.54
      direct lattice vectors                 reciprocal lattice vectors
    -0.000000000  2.953785667  2.953785667    -0.169274300  0.169274300  0.169274300
     2.953785667  0.000000000  2.953785667     0.169274300 -0.169274300  0.169274300
     2.953785667  2.953785667  0.000000000     0.169274300  0.169274300 -0.169274300
  length of vectors
     4.177283751  4.177283751  4.177283751     0.293191687  0.293191687  0.293191687

VASP's OUTCAR for PdBr2, relaxed in r2SCAN+D3(BJ)
  FREE ENERGIE OF THE ION-ELECTRON SYSTEM (eV)
  ---------------------------------------------------
  free  energy   TOTEN  =       -99.34432330 eV
  energy  without entropy=      -99.34432330  energy(sigma->0) =      -99.34432330
 Edisp (eV)   -0.84075
  in kB      -2.35128    -2.30683    -2.52462     0.00000     0.00000     0.00078
  external pressure =       -2.39 kB  Pullay stress =        0.00 kB
 VOLUME and BASIS-vectors are now :
 -----------------------------------------------------------------------------
  energy-cutoff  :      600.00
  volume of cell :      163.02
      direct lattice vectors                 reciprocal lattice vectors
    -0.000000000  3.956597684 -0.000000000     0.077803934  0.252742401  0.015717648
    -1.295233164 -0.000000000  6.411533965    -0.000012082  0.000000000  0.155966475
     6.426309720 -1.978298842  0.000497801     0.155607868  0.000000000  0.031435296
  length of vectors
     3.956597684  6.541054711  6.723921711     0.264913605  0.155966475  0.158751335

VASP's OUTCAR for PdBr2, relaxed in r2SCAN+D4
  FREE ENERGIE OF THE ION-ELECTRON SYSTEM (eV)
  ---------------------------------------------------
  free  energy   TOTEN  =       -99.18400418 eV
  energy  without entropy=      -99.18400418  energy(sigma->0) =      -99.18400418
  Edisp (eV):   -0.66767
  in kB      -2.46148    -2.33638    -2.52667     0.00000     0.00000     0.01185
  external pressure =       -2.44 kB  Pullay stress =        0.00 kB
 VOLUME and BASIS-vectors are now :
 -----------------------------------------------------------------------------
  energy-cutoff  :      600.00
  volume of cell :      165.87
      direct lattice vectors                 reciprocal lattice vectors
    -0.000000000  3.993311993 -0.000000000     0.077292366  0.250418700  0.015615717
    -1.297269173 -0.000000000  6.421030885    -0.000163962  0.000000000  0.155705106
     6.467568235 -1.996655997  0.006810548     0.154584731  0.000000000  0.031231435
  length of vectors
     3.993311993  6.550766744  6.768760627     0.262540446  0.155705193  0.157708090

VASP's OUTCAR for CaBr2, relaxed in r2SCAN+D3(BJ)
  FREE ENERGIE OF THE ION-ELECTRON SYSTEM (eV)
  ---------------------------------------------------
  free  energy   TOTEN  =       -45.78433539 eV
  energy  without entropy=      -45.78433539  energy(sigma->0) =      -45.78433539
 Edisp (eV)   -0.34759
  in kB      -0.25303    -0.25303    -0.18574     0.00000    -0.00000     0.00000
  external pressure =       -0.23 kB  Pullay stress =        0.00 kB
 VOLUME and BASIS-vectors are now :
 -----------------------------------------------------------------------------
  energy-cutoff  :      600.00
  volume of cell :       96.84
      direct lattice vectors                 reciprocal lattice vectors
    -2.116724483  3.666274349 -0.000000000    -0.236214020  0.136378228  0.053426306
     2.116724483  3.666274349 -0.000000000     0.236214020  0.136378228 -0.106852613
    -2.116724483 -1.222091450 -6.239123682     0.000000000 -0.000000000 -0.160278919
  length of vectors
     4.233448965  4.233448965  6.700798039     0.277939660  0.292939525  0.160278919

VASP's OUTCAR for CaBr2, relaxed in r2SCAN+D4
  FREE ENERGIE OF THE ION-ELECTRON SYSTEM (eV)
  ---------------------------------------------------
  free  energy   TOTEN  =       -45.69084447 eV
  energy  without entropy=      -45.69084447  energy(sigma->0) =      -45.69084447
  Edisp (eV):   -0.24962
  in kB      -0.32265    -0.32265    -0.26198    -0.00000     0.00000     0.00000
  external pressure =       -0.30 kB  Pullay stress =        0.00 kB
 VOLUME and BASIS-vectors are now :
 -----------------------------------------------------------------------------
  energy-cutoff  :      600.00
  volume of cell :       98.26
      direct lattice vectors                 reciprocal lattice vectors
    -2.121752140  3.674982508 -0.000000000    -0.235654293  0.136055069  0.052900844
     2.121752140  3.674982508 -0.000000000     0.235654293  0.136055069 -0.105801688
    -2.121752140 -1.224994169 -6.301096697    -0.000000000 -0.000000000 -0.158702532
  length of vectors
     4.243504280  4.243504280  6.760640683     0.277204666  0.291955347  0.158702532

VASP's OUTCAR for CuBr, relaxed in r2SCAN+D3(BJ)
  FREE ENERGIE OF THE ION-ELECTRON SYSTEM (eV)
  ---------------------------------------------------
  free  energy   TOTEN  =       -25.08415563 eV
  energy  without entropy=      -25.08415563  energy(sigma->0) =      -25.08415563
 Edisp (eV)   -0.29968
  in kB      -4.65400    -4.65400    -4.65400    -0.00000    -0.00000     0.00000
  external pressure =       -4.65 kB  Pullay stress =        0.00 kB
 VOLUME and BASIS-vectors are now :
 -----------------------------------------------------------------------------
  energy-cutoff  :      600.00
  volume of cell :       44.15
      direct lattice vectors                 reciprocal lattice vectors
     0.000000000  2.805209546  2.805209546    -0.178239804  0.178239804  0.178239804
     2.805209546  0.000000000  2.805209546     0.178239804 -0.178239804  0.178239804
     2.805209546  2.805209546  0.000000000     0.178239804  0.178239804 -0.178239804
  length of vectors
     3.967165386  3.967165386  3.967165386     0.308720397  0.308720397  0.308720397

VASP's OUTCAR for CuBr, relaxed in r2SCAN+D4
  FREE ENERGIE OF THE ION-ELECTRON SYSTEM (eV)
  ---------------------------------------------------
  free  energy   TOTEN  =       -25.02554883 eV
  energy  without entropy=      -25.02554883  energy(sigma->0) =      -25.02554883
  Edisp (eV):   -0.23965
  in kB      -4.68731    -4.68731    -4.68731    -0.00000    -0.00000    -0.00000
  external pressure =       -4.69 kB  Pullay stress =        0.00 kB
 VOLUME and BASIS-vectors are now :
 -----------------------------------------------------------------------------
  energy-cutoff  :      600.00
  volume of cell :       44.40
      direct lattice vectors                 reciprocal lattice vectors
     0.000000000  2.810404212  2.810404212    -0.177910351  0.177910351  0.177910351
     2.810404212  0.000000000  2.810404212     0.177910351 -0.177910351  0.177910351
     2.810404212  2.810404212  0.000000000     0.177910351  0.177910351 -0.177910351
  length of vectors
     3.974511753  3.974511753  3.974511753     0.308149767  0.308149767  0.308149767

VASP's OUTCAR for NaCaBr3, relaxed in r2SCAN+D3(BJ)
  FREE ENERGIE OF THE ION-ELECTRON SYSTEM (eV)
  ---------------------------------------------------
  free  energy   TOTEN  =      -132.75308450 eV
  energy  without entropy=     -132.75308450  energy(sigma->0) =     -132.75308450
 Edisp (eV)   -1.19281
  in kB      -0.49953    -0.15695    -0.21733     0.00000     0.00000     0.00000
  external pressure =       -0.29 kB  Pullay stress =        0.00 kB
 VOLUME and BASIS-vectors are now :
 -----------------------------------------------------------------------------
  energy-cutoff  :      600.00
  volume of cell :      284.77
      direct lattice vectors                 reciprocal lattice vectors
    -4.085614771  0.000000000  0.000000000    -0.244761206 -0.075101128 -0.000000000
    -2.042807386  6.657689620  0.000000000     0.000000000  0.150202256  0.000000000
     0.000000000  0.000000000-10.469306413     0.000000000  0.000000000 -0.095517311
  length of vectors
     4.085614771  6.964042869 10.469306413     0.256023881  0.150202256  0.095517311

VASP's OUTCAR for NaCaBr3, relaxed in r2SCAN+D4
  FREE ENERGIE OF THE ION-ELECTRON SYSTEM (eV)
  ---------------------------------------------------
  free  energy   TOTEN  =      -132.28165083 eV
  energy  without entropy=     -132.28165083  energy(sigma->0) =     -132.28165083
  Edisp (eV):   -0.71060
  in kB      -0.52844    -0.20113    -0.26034     0.00000     0.00000     0.00000
  external pressure =       -0.33 kB  Pullay stress =        0.00 kB
 VOLUME and BASIS-vectors are now :
 -----------------------------------------------------------------------------
  energy-cutoff  :      600.00
  volume of cell :      288.23
      direct lattice vectors                 reciprocal lattice vectors
    -4.101702518  0.000000000  0.000000000    -0.243801201 -0.074739088 -0.000000000
    -2.050851259  6.689939829  0.000000000     0.000000000  0.149478176  0.000000000
     0.000000000  0.000000000-10.503956089     0.000000000  0.000000000 -0.095202226
  length of vectors
     4.101702518  6.997234153 10.503956089     0.254999915  0.149478176  0.095202226

VASP's OUTCAR for NaCaBr3, relaxed in r2SCAN+rVV10
  FREE ENERGIE OF THE ION-ELECTRON SYSTEM (eV)
  ---------------------------------------------------
  free  energy   TOTEN  =      -129.2492998364 eV
  energy  without entropy=     -129.2492998364  energy(sigma->0) =     -129.24929984
  in kB       -0.4966931     -0.2189118     -0.2072986      0.0000000     -0.0000000      0.0000000
  external PRESSURE =      -0.3076345 kB  Pullay stress =       0.0000000 kB
 VOLUME and BASIS-vectors are now :
 -----------------------------------------------------------------------------
  energy-cutoff  :      600.00
  volume of cell :      285.43
      direct lattice vectors                 reciprocal lattice vectors
    -4.089711498 -0.000000000  0.000000000    -0.244516025 -0.075055669  0.000000000
    -2.044855749  6.661721941  0.000000000    -0.000000000  0.150111339  0.000000000
     0.000000000  0.000000000-10.476724404     0.000000000  0.000000000 -0.095449681
  length of vectors
     4.089711498  6.968498709 10.476724404     0.255776152  0.150111339  0.095449681

VASP's OUTCAR for HgBr2 gas, relaxed in r2SCAN+D3(BJ)
  FREE ENERGIE OF THE ION-ELECTRON SYSTEM (eV)
  ---------------------------------------------------
  free  energy   TOTEN  =       -76.96449036 eV
  energy  without entropy=      -76.96449036  energy(sigma->0) =      -76.96449036
 Edisp (eV)   -0.02436
  in kB      -0.00867    -0.00384    -0.00621     0.00000     0.00000    -0.00097
  external pressure =       -0.01 kB  Pullay stress =        0.00 kB
 VOLUME and BASIS-vectors are now :
 -----------------------------------------------------------------------------
  energy-cutoff  :      600.00
  volume of cell :     2409.70
      direct lattice vectors                 reciprocal lattice vectors
     0.000000000-11.009640000  0.000000000    -0.000000000 -0.090829491  0.000000000
   -14.726400000  0.000000000  0.000000000    -0.067905259  0.000000000  0.000000000
    -0.000000000  0.000000000-14.862540000    -0.000000000 -0.000000000 -0.067283250
  length of vectors
    11.009640000 14.726400000 14.862540000     0.090829491  0.067905259  0.067283250

VASP's OUTCAR for HgBr2 gas, relaxed in r2SCAN+D4
  FREE ENERGIE OF THE ION-ELECTRON SYSTEM (eV)
  ---------------------------------------------------
  free  energy   TOTEN  =       -76.95951938 eV
  energy  without entropy=      -76.95951938  energy(sigma->0) =      -76.95951938
  Edisp (eV):   -0.01939
  in kB      -0.00840    -0.00327    -0.00606     0.00000     0.00000    -0.00088
  external pressure =       -0.01 kB  Pullay stress =        0.00 kB
 VOLUME and BASIS-vectors are now :
 -----------------------------------------------------------------------------
  energy-cutoff  :      600.00
  volume of cell :     2409.70
      direct lattice vectors                 reciprocal lattice vectors
     0.000000000-11.009640000  0.000000000    -0.000000000 -0.090829491  0.000000000
   -14.726400000  0.000000000  0.000000000    -0.067905259  0.000000000  0.000000000
    -0.000000000  0.000000000-14.862540000    -0.000000000 -0.000000000 -0.067283250
  length of vectors
    11.009640000 14.726400000 14.862540000     0.090829491  0.067905259  0.067283250

VASP's OUTCAR for HgBr2 gas, relaxed in r2SCAN+rVV10
  FREE ENERGIE OF THE ION-ELECTRON SYSTEM (eV)
  ---------------------------------------------------
  free  energy   TOTEN  =       -75.4973222841 eV
  energy  without entropy=      -75.4973222841  energy(sigma->0) =      -75.49732228
  in kB       -0.0091645     -0.0037906     -0.0068104      0.0000000      0.0000000     -0.0011884
  external PRESSURE =      -0.0065885 kB  Pullay stress =       0.0000000 kB
 VOLUME and BASIS-vectors are now :
 -----------------------------------------------------------------------------
  energy-cutoff  :      600.00
  volume of cell :     2409.70
      direct lattice vectors                 reciprocal lattice vectors
     0.000000000-11.009640000  0.000000000     0.000000000 -0.090829491  0.000000000
   -14.726400000  0.000000000  0.000000000    -0.067905259  0.000000000  0.000000000
    -0.000000000  0.000000000-14.862540000     0.000000000  0.000000000 -0.067283250
  length of vectors
    11.009640000 14.726400000 14.862540000     0.090829491  0.067905259  0.067283250

VASP's OUTCAR for Na3Ca2Br7, relaxed in r2SCAN+D3(BJ)
  FREE ENERGIE OF THE ION-ELECTRON SYSTEM (eV)
  ---------------------------------------------------
  free  energy   TOTEN  =      -306.60099790 eV
  energy  without entropy=     -306.60099790  energy(sigma->0) =     -306.60099790
 Edisp (eV)   -2.72422
  in kB      -0.33803    -0.35345    -0.26496    -0.00000     0.00000     0.00000
  external pressure =       -0.32 kB  Pullay stress =        0.00 kB
 VOLUME and BASIS-vectors are now :
 -----------------------------------------------------------------------------
  energy-cutoff  :      600.00
  volume of cell :      699.88
      direct lattice vectors                 reciprocal lattice vectors
     0.000000000  7.172011369  0.000000000     0.039685428  0.139430900  0.000000000
     0.000000000  0.000000000  7.745390438     0.000000000  0.000000000  0.129109050
    12.599083089 -3.586005684  0.000000000     0.079370855  0.000000000  0.000000000
  length of vectors
     7.172011369  7.745390438 13.099478289     0.144968648  0.129109050  0.079370855

VASP's OUTCAR for Na3Ca2Br7, relaxed in r2SCAN+D4
  FREE ENERGIE OF THE ION-ELECTRON SYSTEM (eV)
  ---------------------------------------------------
  free  energy   TOTEN  =      -305.44907548 eV
  energy  without entropy=     -305.44907548  energy(sigma->0) =     -305.44907548
  Edisp (eV):   -1.54402
  in kB      -0.37810    -0.34982    -0.36359     0.00000     0.00000     0.00000
  external pressure =       -0.36 kB  Pullay stress =        0.00 kB
 VOLUME and BASIS-vectors are now :
 -----------------------------------------------------------------------------
  energy-cutoff  :      600.00
  volume of cell :      709.68
      direct lattice vectors                 reciprocal lattice vectors
    -0.000000000  7.218688450  0.000000000     0.039474698  0.138529320 -0.000000000
     0.000000000  0.000000000  7.761592288    -0.000000000 -0.000000000  0.128839543
    12.666341430 -3.609344225  0.000000000     0.078949396  0.000000000 -0.000000000
  length of vectors
     7.218688450  7.761592288 13.170556972     0.144043827  0.128839543  0.078949396

VASP's OUTCAR for Na3Ca2Br7, relaxed in r2SCAN+rVV10
  FREE ENERGIE OF THE ION-ELECTRON SYSTEM (eV)
  ---------------------------------------------------
  free  energy   TOTEN  =      -298.1816830970 eV
  energy  without entropy=     -298.1816830970  energy(sigma->0) =     -298.18168310
  in kB       -0.5175520     -0.5152494     -0.4125232      0.0000000      0.0000000      0.0000000
  external PRESSURE =      -0.4817749 kB  Pullay stress =       0.0000000 kB
 VOLUME and BASIS-vectors are now :
 -----------------------------------------------------------------------------
  energy-cutoff  :      600.00
  volume of cell :      701.37
      direct lattice vectors                 reciprocal lattice vectors
     0.000000000  7.168627275  0.000000000     0.039651798  0.139496721  0.000000000
     0.000000000  0.000000000  7.758937332     0.000000000  0.000000000  0.128883629
    12.609768647 -3.584313638  0.000000000     0.079303596  0.000000000  0.000000000
  length of vectors
     7.168627275  7.758937332 13.109293253     0.145022758  0.128883629  0.079303596
